# Phonons of S1 in DFT: Na2Cu4TeCl8

Calculated with VASP (r²SCAN+rVV10) and phonopy.

## The displacements

| Run | Atom | Displacement (Å) | Energy above the undisplaced cell (meV) | Restoring force over displacement (eV/Å²) | Electronic steps |
| --- | --- | --- | --- | --- | --- |
| 1 | Na 1 | 0.0132 0.0000 0.0150 | 0.49 | 2.128 | 16 |
| 2 | Na 1 | 0.0142 0.0000 −0.0141 | 0.64 | 2.315 | 16 |
| 3 | Na 1 | 0.0000 0.0200 0.0000 | 0.42 | 1.039 | 17 |
| 4 | Na 5 | 0.0132 0.0000 0.0150 | 0.53 | 2.224 | 16 |
| 5 | Na 5 | 0.0142 0.0000 −0.0141 | 0.42 | 0.818 | 17 |
| 6 | Na 5 | 0.0000 0.0200 0.0000 | 0.30 | 1.020 | 16 |
| 7 | Cl 9 | 0.0132 0.0000 0.0150 | 0.60 | 3.881 | 16 |
| 8 | Cl 9 | 0.0142 0.0000 −0.0141 | 1.31 | 5.330 | 16 |
| 9 | Cl 9 | 0.0000 0.0200 0.0000 | 0.61 | 3.011 | 18 |
| 10 | Cl 11 | 0.0132 0.0000 0.0150 | 1.36 | 7.310 | 16 |
| 11 | Cl 11 | 0.0142 0.0000 −0.0141 | 1.03 | 5.370 | 17 |
| 12 | Cl 11 | 0.0000 0.0200 0.0000 | 1.00 | 4.811 | 18 |
| 13 | Cl 17 | 0.0132 0.0000 0.0150 | 1.40 | 7.236 | 16 |
| 14 | Cl 17 | 0.0142 0.0000 −0.0141 | 0.82 | 4.021 | 17 |
| 15 | Cl 17 | 0.0000 0.0200 0.0000 | 0.73 | 3.998 | 18 |
| 16 | Cl 21 | 0.0132 0.0000 0.0150 | 1.92 | 7.126 | 17 |
| 17 | Cl 21 | 0.0142 0.0000 −0.0141 | 0.78 | 4.421 | 16 |
| 18 | Cl 21 | 0.0000 0.0200 0.0000 | 0.63 | 4.754 | 16 |
| 19 | Cl 23 | 0.0132 0.0000 0.0150 | 0.90 | 3.617 | 16 |
| 20 | Cl 23 | 0.0142 0.0000 −0.0141 | 0.16 | 1.152 | 16 |
| 21 | Cl 23 | 0.0000 0.0200 0.0000 | 1.15 | 5.014 | 17 |
| 22 | Cl 29 | 0.0132 0.0000 0.0150 | 0.87 | 3.451 | 17 |
| 23 | Cl 29 | 0.0142 0.0000 −0.0141 | 0.89 | 4.206 | 16 |
| 24 | Cl 29 | 0.0000 0.0200 0.0000 | 1.40 | 6.029 | 16 |
| 25 | Cl 31 | 0.0132 0.0000 0.0150 | 0.67 | 2.717 | 16 |
| 26 | Cl 31 | 0.0142 0.0000 −0.0141 | 0.79 | 2.922 | 16 |
| 27 | Cl 31 | 0.0000 0.0200 0.0000 | 0.94 | 4.219 | 16 |
| 28 | Cl 37 | 0.0132 0.0000 0.0150 | 1.16 | 5.720 | 16 |
| 29 | Cl 37 | 0.0142 0.0000 −0.0141 | 0.70 | 3.328 | 15 |
| 30 | Cl 37 | 0.0000 0.0200 0.0000 | 0.59 | 2.904 | 16 |
| 31 | Cu 41 | 0.0132 0.0000 0.0150 | 0.83 | 3.553 | 18 |
| 32 | Cu 41 | 0.0142 0.0000 −0.0141 | 0.51 | 3.397 | 16 |
| 33 | Cu 41 | 0.0000 0.0200 0.0000 | 1.08 | 3.929 | 16 |
| 34 | Cu 43 | 0.0132 0.0000 0.0150 | 2.56 | 10.965 | 16 |
| 35 | Cu 43 | 0.0142 0.0000 −0.0141 | 0.96 | 3.248 | 16 |
| 36 | Cu 43 | 0.0000 0.0200 0.0000 | 0.82 | 3.728 | 16 |
| 37 | Cu 49 | 0.0132 0.0000 0.0150 | 0.30 | 2.677 | 16 |
| 38 | Cu 49 | 0.0142 0.0000 −0.0141 | 1.47 | 5.363 | 16 |
| 39 | Cu 49 | 0.0000 0.0200 0.0000 | 1.47 | 4.954 | 16 |
| 40 | Cu 53 | 0.0132 0.0000 0.0150 | 0.89 | 4.268 | 17 |
| 41 | Cu 53 | 0.0142 0.0000 −0.0141 | 1.56 | 6.076 | 16 |
| 42 | Cu 53 | 0.0000 0.0200 0.0000 | 0.79 | 3.468 | 15 |
| 43 | Te 57 | 0.0132 0.0000 0.0150 | 1.75 | 8.340 | 16 |
| 44 | Te 57 | 0.0142 0.0000 −0.0141 | 2.05 | 9.649 | 18 |
| 45 | Te 57 | 0.0000 0.0200 0.0000 | 1.80 | 9.159 | 18 |
| 46 | Na 1 | −0.0132 0.0000 −0.0150 | 0.47 | 1.970 | 17 |
| 47 | Na 1 | −0.0142 0.0000 0.0141 | 0.56 | 3.169 | 16 |
| 48 | Na 1 | 0.0000 −0.0200 0.0000 | 0.39 | 1.817 | 16 |
| 49 | Na 5 | −0.0132 0.0000 −0.0150 | 0.35 | 1.816 | 16 |
| 50 | Na 5 | −0.0142 0.0000 0.0141 | 0.20 | 1.535 | 15 |
| 51 | Na 5 | 0.0000 −0.0200 0.0000 | 0.37 | 1.961 | 18 |
| 52 | Cl 9 | −0.0132 0.0000 −0.0150 | 1.11 | 3.924 | 16 |
| 53 | Cl 9 | −0.0142 0.0000 0.0141 | 0.96 | 5.332 | 17 |
| 54 | Cl 9 | 0.0000 −0.0200 0.0000 | 0.76 | 3.094 | 18 |
| 55 | Cl 11 | −0.0132 0.0000 −0.0150 | 1.61 | 6.782 | 16 |
| 56 | Cl 11 | −0.0142 0.0000 0.0141 | 1.25 | 5.323 | 16 |
| 57 | Cl 11 | 0.0000 −0.0200 0.0000 | 1.10 | 4.918 | 16 |
| 58 | Cl 17 | −0.0132 0.0000 −0.0150 | 1.72 | 7.630 | 16 |
| 59 | Cl 17 | −0.0142 0.0000 0.0141 | 0.94 | 4.035 | 16 |
| 60 | Cl 17 | 0.0000 −0.0200 0.0000 | 0.97 | 3.774 | 16 |
| 61 | Cl 21 | −0.0132 0.0000 −0.0150 | 1.01 | 6.822 | 16 |
| 62 | Cl 21 | −0.0142 0.0000 0.0141 | 1.18 | 4.574 | 16 |
| 63 | Cl 21 | 0.0000 −0.0200 0.0000 | 1.41 | 4.686 | 17 |
| 64 | Cl 23 | −0.0132 0.0000 −0.0150 | 0.69 | 3.600 | 16 |
| 65 | Cl 23 | −0.0142 0.0000 0.0141 | 0.45 | 1.154 | 16 |
| 66 | Cl 23 | 0.0000 −0.0200 0.0000 | 1.07 | 5.326 | 16 |
| 67 | Cl 29 | −0.0132 0.0000 −0.0150 | 0.66 | 3.476 | 18 |
| 68 | Cl 29 | −0.0142 0.0000 0.0141 | 0.96 | 4.306 | 16 |
| 69 | Cl 29 | 0.0000 −0.0200 0.0000 | 1.10 | 5.749 | 18 |
| 70 | Cl 31 | −0.0132 0.0000 −0.0150 | 0.56 | 2.706 | 16 |
| 71 | Cl 31 | −0.0142 0.0000 0.0141 | 0.54 | 2.991 | 18 |
| 72 | Cl 31 | 0.0000 −0.0200 0.0000 | 0.89 | 4.238 | 16 |
| 73 | Cl 37 | −0.0132 0.0000 −0.0150 | 1.34 | 6.014 | 16 |
| 74 | Cl 37 | −0.0142 0.0000 0.0141 | 0.75 | 3.143 | 16 |
| 75 | Cl 37 | 0.0000 −0.0200 0.0000 | 0.73 | 2.989 | 16 |
| 76 | Cu 41 | −0.0132 0.0000 −0.0150 | 0.77 | 3.716 | 16 |
| 77 | Cu 41 | −0.0142 0.0000 0.0141 | 0.99 | 3.382 | 16 |
| 78 | Cu 41 | 0.0000 −0.0200 0.0000 | 0.71 | 4.293 | 17 |
| 79 | Cu 43 | −0.0132 0.0000 −0.0150 | 2.01 | 11.121 | 17 |
| 80 | Cu 43 | −0.0142 0.0000 0.0141 | 0.48 | 3.223 | 16 |
| 81 | Cu 43 | 0.0000 −0.0200 0.0000 | 0.79 | 3.552 | 16 |
| 82 | Cu 49 | −0.0132 0.0000 −0.0150 | 0.94 | 2.814 | 16 |
| 83 | Cu 49 | −0.0142 0.0000 0.0141 | 0.79 | 5.200 | 18 |
| 84 | Cu 49 | 0.0000 −0.0200 0.0000 | 0.71 | 5.207 | 17 |
| 85 | Cu 53 | −0.0132 0.0000 −0.0150 | 0.92 | 4.073 | 16 |
| 86 | Cu 53 | −0.0142 0.0000 0.0141 | 0.97 | 5.849 | 18 |
| 87 | Cu 53 | 0.0000 −0.0200 0.0000 | 0.74 | 3.417 | 16 |
| 88 | Te 57 | −0.0132 0.0000 −0.0150 | 1.75 | 8.421 | 17 |
| 89 | Te 57 | −0.0142 0.0000 0.0141 | 1.88 | 9.317 | 18 |
| 90 | Te 57 | 0.0000 −0.0200 0.0000 | 1.98 | 8.981 | 16 |

## The run that the report quotes

```
DAV:  11    -0.539260949008E+03    0.57765E-04   -0.14730E-04  6816   0.595E-02    0.153E-01
DAV:  12    -0.539260899449E+03    0.49558E-04   -0.67934E-05  7632   0.355E-02    0.120E-01
DAV:  13    -0.539260843605E+03    0.55845E-04   -0.98939E-05  7232   0.743E-02    0.433E-02
DAV:  14    -0.539260836310E+03    0.72947E-05   -0.85662E-05  7904   0.367E-02    0.257E-02
DAV:  15    -0.539260832047E+03    0.42627E-05   -0.58202E-06  3392   0.153E-02    0.190E-02
DAV:  16    -0.539260830106E+03    0.19415E-05   -0.25914E-06  3008   0.804E-03    0.929E-03
DAV:  17    -0.539260831148E+03   -0.10423E-05   -0.21773E-06  2864   0.796E-03
   1 F= -.53926083E+03 E0= -.53926083E+03  d E =-.726828E-14
```

```
  FREE ENERGIE OF THE ION-ELECTRON SYSTEM (eV)
  ---------------------------------------------------
  free  energy   TOTEN  =      -539.26083115 eV

  energy  without entropy=     -539.26083115  energy(sigma->0) =     -539.26083115
 POSITION                                       TOTAL-FORCE (eV/Angst)
 -----------------------------------------------------------------------------------
      8.74245     10.29771     -5.11657        -0.003370     -0.005598      0.005869
      8.41564     10.29771      2.04710        -0.003639     -0.002660      0.003149
      4.78682      3.46129      5.43391         0.002022     -0.004417     -0.003755
      5.11363      3.46129     -1.72976         0.002336     -0.004248     -0.003745
      4.90888      6.81331      1.23128        -0.009017     -0.003870      0.002891
     11.67352      6.81331      1.38995        -0.009300     -0.004003      0.002480
      8.62038     13.64973     -0.91394         0.008869     -0.004494     -0.000504
      1.85575     13.64973     -1.07261         0.006965     -0.002436     -0.004391
      5.99036      2.53388      3.20497         0.003431      0.003890      0.013041
      6.31717      2.53388     -3.95870         0.003761      0.003477      0.012618
      3.34720     11.55529      0.22049        -0.106619     -0.042747     -0.060859
     10.11183     11.55529      0.37916         0.012908      0.003747      0.001429
     10.18207      4.71888      0.09685        -0.012185      0.003850     -0.000638
      3.41743      4.71888     -0.06182        -0.012292      0.003821     -0.000650
      7.53891      9.37029     -2.88763        -0.004487      0.003857     -0.012488
      7.21210      9.37029      4.27604        -0.003132      0.002669     -0.011711
      7.46190     12.93266     -5.55543         0.007449      0.007346      0.003874
      7.13509     12.93266      1.60824        -0.113009     -0.019290     -0.026779
      6.06737      6.09624      5.87277        -0.006237      0.007881     -0.003642
      6.39418      6.09624     -1.29090        -0.006627      0.007783     -0.003872
      3.55420      1.37657      0.72649        -0.006205      0.022792     -0.020960
     10.31883      1.37657      0.88516        -0.006432      0.020889     -0.020814
      5.91359     12.93434      5.10259        -0.000113     -0.002490     -0.008604
      6.24040     12.93434     -2.06108        -0.000531     -0.002216     -0.008518
      9.97507      8.21298     -0.40915         0.006881      0.020210      0.020957
      3.21044      8.21298     -0.56782         0.007771      0.022078      0.021593
      7.61568      6.09792     -4.78525         0.000031     -0.003087      0.009216
      7.28886      6.09792      2.37842         0.000101     -0.003133      0.009410
      3.64982      5.34250      3.54465        -0.003487     -0.005409     -0.005271
      3.97663      5.34250     -3.61902        -0.003247     -0.005118     -0.005096
      3.69180      8.69115      2.99780        -0.006687     -0.000290      0.002964
     10.45643      8.69115      3.15647        -0.005338      0.000709      0.004220
      9.87945     12.17891     -3.22731         0.003144     -0.006024      0.005748
      9.55264     12.17891      3.93636         0.003994     -0.005437      0.006112
      9.83747      1.85473     -2.68046         0.006009      0.000196     -0.003885
      3.07284      1.85473     -2.83913         0.006191     -0.000118     -0.003140
      6.45621      9.14445      0.52298         0.002501      0.003020     -0.000730
      6.78302      9.14445     -6.64068         0.003142      0.004263      0.000787
      7.07306      2.30803     -0.20564        -0.002203      0.005553     -0.001106
      6.74625      2.30803      6.95803        -0.001740      0.004230      0.000209
      5.73146      1.09856      1.39991         0.011203     -0.023185     -0.008986
      6.05827      1.09856     -5.76376         0.007185     -0.009207     -0.009291
      5.11771     12.33156      1.12912         0.215392      0.086145      0.087066
     11.89555     12.33156      1.30282        -0.019573      0.000450     -0.003650
      8.39835      5.49514     -0.82680         0.019043      0.000554      0.002858
      1.63372      5.49514     -0.98547         0.018808      0.000471      0.002742
      7.79781      7.93497     -1.08257        -0.007653     -0.009405      0.009678
      7.47100      7.93497      6.08110        -0.008270     -0.009534      0.008753
      3.49654      0.28988      2.65048        -0.002759     -0.018644      0.022240
     10.26118      0.28988      2.80915        -0.002122     -0.019908      0.021082
     10.03272      7.12629     -2.33314         0.001296     -0.019735     -0.021529
      3.26809      7.12629     -2.49181         0.001176     -0.020058     -0.022110
     11.55515     10.02689     -0.61669        -0.008971      0.000640      0.008670
      4.79052     10.02689     -0.77536        -0.004820     -0.004448      0.009976
      1.97411      3.19047      0.93403         0.008453      0.000491     -0.010789
      8.73875      3.19047      1.09270         0.008974     -0.000483     -0.010505
      8.48104      3.93834     -3.82963        -0.002220      0.005339      0.003615
      8.15423      3.93834      3.33404        -0.003030      0.005270      0.002667
      5.04823     10.77475      4.14697         0.004264      0.005808     -0.002253
      5.37504     10.77475     -3.01670         0.002017      0.004263     -0.005644
 -----------------------------------------------------------------------------------
    total drift:                                0.000364     -0.043978     -0.000455
```

## Frequencies at the wave vectors that the supercell holds, in THz

(0.500, 0.500, 0.000): 0.75 0.91 0.94 1.07 1.19 1.26 1.31 1.40 1.43 1.49 1.49 1.59 1.76 1.77 1.80 1.86 1.90 1.95 2.09 2.11 2.15 2.23 2.26 2.34 2.35 2.44 2.45 2.57 2.60 2.63 2.78 2.80 2.85 2.97 3.06 3.25 3.29 3.29 3.34 3.36 3.47 3.59 3.74 3.92 4.01 4.02 4.11 4.16 4.33 4.41 4.48 4.62 4.75 4.83 4.84 5.05 5.20 5.22 5.30 5.38 5.41 5.48 5.66 5.67 5.72 5.93 6.21 6.22 6.23 6.25 6.55 6.63 6.78 6.84 6.89 7.01 7.25 7.25 7.43 7.47 7.71 7.78 7.90 7.95 8.42 8.43 9.17 9.19 11.17 11.18
